# Vibrations at the zone centre, in DFT: KAsPo3, polymorph S8

The nominal charges in KAsPo3 are K +1, As +5 and Po -2.

Settings, polymorph S8 of KAsPo3
Our DFT code, 500 eV, 0 K, no spin or spin–orbit coupling; structure and forces: r²SCAN+rVV10
occupations: Gaussian smearing of 0.1 eV; no gap in r²SCAN+rVV10 on the 3×3×3 k-mesh
error bars cover: k-mesh, cutoff, step and force noise; never the functional's error or temperature
not calculated: wave vectors other than Γ, anharmonicity

Optical modes at Γ, polymorph S8 of KAsPo3: P1, 60 atoms, 37.49 Å³/atom
modes: 177; imaginary: 0; noise floor of the force constants, for the lowest mode: 1 cm⁻¹
total energy at rest: -11422.4548 eV/atom, comparable only within one build of our DFT code
Raman active: 177A; infrared active: 177A; silent: none
mode  cm⁻¹         symmetry  kinetic energy; motion
1     10.7 ± 0.5   A         Po 85%
2     11.6         A         Po 83%
176   246.8        A         As 100%; stretches As–As
177   269.1 ± 0.9  A         As 99%; stretches As–As

Wall time and hardware
Our DFT code, r²SCAN+rVV10, a relaxation of the cell and the atoms: 60 atoms (P1 at rest), 3×3×3 k-points, 500 eV, 11.3 min on one NVIDIA GB200 GPU
Our DFT code, r²SCAN+rVV10, the forces and stress at rest: 60 atoms (P1 at rest), 3×3×3 k-points, 500 eV, 24 s on one NVIDIA GB200 GPU
Our DFT code, r²SCAN+rVV10, the forces of a displaced cell: 60 atoms (P1 at rest), 3×3×3 k-points, 500 eV, 22 s (median of 360 runs) on one NVIDIA GB200 GPU
Our DFT code, r²SCAN+rVV10, the forces of a frozen mode: 60 atoms (P1 at rest), 3×3×3 k-points, 500 eV, 22 s (median of 4 runs) on one NVIDIA GB200 GPU
Our DFT code, r²SCAN+rVV10, the forces of a frozen mode: 60 atoms (P1 at rest), 5×5×4 k-points, 500 eV, 66 s (median of 4 runs) on one NVIDIA GB200 GPU
Our DFT code, r²SCAN+rVV10, the forces of a frozen mode: 60 atoms (P1 at rest), 3×3×3 k-points, 650 eV, 33 s (median of 4 runs) on one NVIDIA GB200 GPU
